# Thermodynamic integration for F2-1: Y2Si3Se3F30

Its self-consistent runs, the preliminary ones and those for corrections included. Energies and band edges depend on the cutoff and k-points, and different programs and functionals share no zero
| Program | Functional | Cutoff (eV) | Cell | Å³/atom | k-points | Energy (eV) | Pressure (GPa) | Largest force (eV/Å) |
| --- | --- | --- | --- | --- | --- | --- | --- | --- |
| VASP | r2scan+rvv10 | 600 | Y2Si3Se3F30 | 14.144 | 13 | −307.30017 | −0.028 | 0.0513 |
| VASP | r2scan+rvv10 | 600 | Y4Si6Se6F60 | 17.524 | 3 | −601.76207 | 0.466 | 5.6705 |
| VASP | r2scan+rvv10 | 600 | Y4Si6Se6F60 | 22.882 | 3 | −593.84526 | −1.755 | 9.6010 |
| VASP | r2scan+rvv10 | 600 | Y4Si6Se6F60 | 18.471 | 6 | −601.62878 | 1.044 | 6.0901 |
| VASP | r2scan+rvv10 | 600 | Y4Si6Se6F60 | 15.469 | 3 | −610.54176 | −0.738 | 2.8501 |
| VASP | r2scan+rvv10 | 600 | Y4Si6Se6F60 | 16.773 | 3 | −602.00494 | −1.550 | 5.4244 |
| VASP | r2scan+rvv10 | 600 | Y4Si6Se6F60 | 17.800 | 3 | −604.78392 | −1.747 | 4.5444 |
| VASP | r2scan+rvv10 | 600 | Y4Si6Se6F60 | 20.999 | 6 | −596.77966 | 1.599 | 6.2388 |
| VASP | r2scan+rvv10 | 600 | Y4Si6Se6F60 | 18.381 | 3 | −604.47044 | −0.216 | 5.5991 |
| VASP | r2scan+rvv10 | 600 | Y4Si6Se6F60 | 17.853 | 3 | −603.92847 | −1.045 | 4.4702 |
| VASP | r2scan+rvv10 | 600 | Y4Si6Se6F60 | 16.518 | 3 | −605.32008 | 0.694 | 4.4797 |
| VASP | r2scan+rvv10 | 600 | Y4Si6Se6F60 | 15.420 | 6 | −609.96815 | −0.474 | 3.7799 |
| VASP | r2scan+rvv10 | 600 | Y4Si6Se6F60 | 18.168 | 3 | −606.48726 | −0.889 | 5.2111 |
| VASP | r2scan+rvv10 | 600 | Y4Si6Se6F60 | 17.554 | 3 | −600.84468 | −1.229 | 6.2684 |
